# Phonons of S28 in DFT: Np5Ge4F28

Calculated with VASP (r²SCAN+rVV10) and phonopy.

## The displacements

| Run | Atom | Displacement (Å) | Energy above the undisplaced cell (meV) | Restoring force over displacement (eV/Å²) | Electronic steps |
| --- | --- | --- | --- | --- | --- |
| 1 | F 1 | 0.0200 0.0007 −0.0003 | 0.57 | 3.280 | 53 |
| 2 | F 1 | 0.0057 0.0192 −0.0006 | 1.53 | 7.543 | 58 |
| 3 | F 1 | 0.0027 −0.0005 0.0198 | 1.47 | 7.031 | 52 |
| 4 | F 2 | 0.0200 0.0007 −0.0003 | 1.35 | 7.319 | 52 |
| 5 | F 2 | 0.0057 0.0192 −0.0006 | 0.57 | 3.203 | 52 |
| 6 | F 2 | 0.0027 −0.0005 0.0198 | 1.04 | 5.797 | 58 |
| 7 | F 3 | 0.0200 0.0007 −0.0003 | 0.57 | 2.179 | 57 |
| 8 | F 3 | 0.0057 0.0192 −0.0006 | 1.98 | 9.463 | 53 |
| 9 | F 3 | 0.0027 −0.0005 0.0198 | 0.66 | 3.358 | 53 |
| 10 | F 4 | 0.0200 0.0007 −0.0003 | 0.87 | 4.985 | 58 |
| 11 | F 4 | 0.0057 0.0192 −0.0006 | 1.69 | 9.121 | 53 |
| 12 | F 4 | 0.0027 −0.0005 0.0198 | 1.50 | 7.088 | 56 |
| 13 | F 5 | 0.0200 0.0007 −0.0003 | 1.26 | 6.146 | 53 |
| 14 | F 5 | 0.0057 0.0192 −0.0006 | 0.77 | 4.198 | 56 |
| 15 | F 5 | 0.0027 −0.0005 0.0198 | 2.17 | 10.422 | 52 |
| 16 | F 6 | 0.0200 0.0007 −0.0003 | 0.42 | 2.242 | 58 |
| 17 | F 6 | 0.0057 0.0192 −0.0006 | 2.53 | 13.465 | 53 |
| 18 | F 6 | 0.0027 −0.0005 0.0198 | 0.84 | 4.122 | 58 |
| 19 | F 7 | 0.0200 0.0007 −0.0003 | 0.31 | 1.235 | 54 |
| 20 | F 7 | 0.0057 0.0192 −0.0006 | 0.36 | 2.449 | 56 |
| 21 | F 7 | 0.0027 −0.0005 0.0198 | 3.29 | 14.889 | 58 |
| 22 | F 8 | 0.0200 0.0007 −0.0003 | 0.52 | 2.305 | 55 |
| 23 | F 8 | 0.0057 0.0192 −0.0006 | 0.45 | 2.072 | 56 |
| 24 | F 8 | 0.0027 −0.0005 0.0198 | 2.48 | 13.666 | 52 |
| 25 | F 9 | 0.0200 0.0007 −0.0003 | 1.87 | 7.962 | 58 |
| 26 | F 9 | 0.0057 0.0192 −0.0006 | 1.88 | 8.637 | 56 |
| 27 | F 9 | 0.0027 −0.0005 0.0198 | 0.96 | 4.567 | 58 |
| 28 | F 10 | 0.0200 0.0007 −0.0003 | 0.66 | 3.651 | 58 |
| 29 | F 10 | 0.0057 0.0192 −0.0006 | 2.28 | 10.828 | 53 |
| 30 | F 10 | 0.0027 −0.0005 0.0198 | 0.91 | 4.096 | 56 |
| 31 | F 11 | 0.0200 0.0007 −0.0003 | 1.71 | 9.224 | 56 |
| 32 | F 11 | 0.0057 0.0192 −0.0006 | 0.76 | 3.814 | 57 |
| 33 | F 11 | 0.0027 −0.0005 0.0198 | 0.72 | 3.316 | 56 |
| 34 | F 12 | 0.0200 0.0007 −0.0003 | 1.27 | 6.076 | 52 |
| 35 | F 12 | 0.0057 0.0192 −0.0006 | 1.22 | 5.538 | 56 |
| 36 | F 12 | 0.0027 −0.0005 0.0198 | 1.32 | 6.637 | 57 |
| 37 | F 13 | 0.0200 0.0007 −0.0003 | 2.22 | 11.150 | 53 |
| 38 | F 13 | 0.0057 0.0192 −0.0006 | 1.48 | 6.552 | 56 |
| 39 | F 13 | 0.0027 −0.0005 0.0198 | 0.63 | 2.847 | 59 |
| 40 | F 14 | 0.0200 0.0007 −0.0003 | 0.96 | 5.543 | 53 |
| 41 | F 14 | 0.0057 0.0192 −0.0006 | 1.32 | 8.046 | 58 |
| 42 | F 14 | 0.0027 −0.0005 0.0198 | 0.73 | 3.671 | 56 |
| 43 | F 15 | 0.0200 0.0007 −0.0003 | 0.82 | 4.329 | 58 |
| 44 | F 15 | 0.0057 0.0192 −0.0006 | 1.15 | 5.332 | 56 |
| 45 | F 15 | 0.0027 −0.0005 0.0198 | 1.74 | 9.295 | 53 |
| 46 | F 16 | 0.0200 0.0007 −0.0003 | 1.54 | 7.098 | 58 |
| 47 | F 16 | 0.0057 0.0192 −0.0006 | 1.29 | 6.073 | 52 |
| 48 | F 16 | 0.0027 −0.0005 0.0198 | 0.74 | 3.638 | 52 |
| 49 | F 17 | 0.0200 0.0007 −0.0003 | 2.00 | 9.940 | 55 |
| 50 | F 17 | 0.0057 0.0192 −0.0006 | 0.88 | 3.973 | 58 |
| 51 | F 17 | 0.0027 −0.0005 0.0198 | 1.53 | 7.776 | 55 |
| 52 | F 18 | 0.0200 0.0007 −0.0003 | 2.02 | 10.065 | 58 |
| 53 | F 18 | 0.0057 0.0192 −0.0006 | 1.18 | 5.452 | 58 |
| 54 | F 18 | 0.0027 −0.0005 0.0198 | 1.08 | 5.579 | 54 |
| 55 | F 19 | 0.0200 0.0007 −0.0003 | 1.08 | 4.998 | 57 |
| 56 | F 19 | 0.0057 0.0192 −0.0006 | 1.21 | 5.249 | 57 |
| 57 | F 19 | 0.0027 −0.0005 0.0198 | 0.91 | 5.244 | 58 |
| 58 | F 20 | 0.0200 0.0007 −0.0003 | 0.62 | 3.245 | 56 |
| 59 | F 20 | 0.0057 0.0192 −0.0006 | 2.12 | 9.609 | 58 |
| 60 | F 20 | 0.0027 −0.0005 0.0198 | 0.71 | 4.317 | 56 |
| 61 | F 21 | 0.0200 0.0007 −0.0003 | 1.94 | 9.836 | 52 |
| 62 | F 21 | 0.0057 0.0192 −0.0006 | 0.76 | 3.611 | 52 |
| 63 | F 21 | 0.0027 −0.0005 0.0198 | 0.92 | 4.384 | 55 |
| 64 | F 22 | 0.0200 0.0007 −0.0003 | 1.00 | 4.768 | 52 |
| 65 | F 22 | 0.0057 0.0192 −0.0006 | 1.84 | 9.394 | 58 |
| 66 | F 22 | 0.0027 −0.0005 0.0198 | 1.96 | 9.974 | 55 |
| 67 | F 23 | 0.0200 0.0007 −0.0003 | 0.58 | 2.953 | 56 |
| 68 | F 23 | 0.0057 0.0192 −0.0006 | 0.77 | 3.841 | 53 |
| 69 | F 23 | 0.0027 −0.0005 0.0198 | 1.65 | 8.576 | 53 |
| 70 | F 24 | 0.0200 0.0007 −0.0003 | 0.49 | 2.592 | 55 |
| 71 | F 24 | 0.0057 0.0192 −0.0006 | 0.25 | 1.427 | 52 |
| 72 | F 24 | 0.0027 −0.0005 0.0198 | 2.65 | 12.691 | 52 |
| 73 | F 25 | 0.0200 0.0007 −0.0003 | 0.64 | 3.014 | 59 |
| 74 | F 25 | 0.0057 0.0192 −0.0006 | 1.58 | 7.412 | 57 |
| 75 | F 25 | 0.0027 −0.0005 0.0198 | 0.98 | 4.675 | 56 |
| 76 | F 26 | 0.0200 0.0007 −0.0003 | 1.69 | 9.152 | 52 |
| 77 | F 26 | 0.0057 0.0192 −0.0006 | 0.87 | 4.597 | 58 |
| 78 | F 26 | 0.0027 −0.0005 0.0198 | 0.73 | 4.213 | 58 |
| 79 | F 27 | 0.0200 0.0007 −0.0003 | 0.64 | 3.526 | 52 |
| 80 | F 27 | 0.0057 0.0192 −0.0006 | 0.95 | 4.423 | 59 |
| 81 | F 27 | 0.0027 −0.0005 0.0198 | 1.63 | 7.861 | 59 |
| 82 | F 28 | 0.0200 0.0007 −0.0003 | 1.81 | 8.389 | 56 |
| 83 | F 28 | 0.0057 0.0192 −0.0006 | 0.70 | 3.272 | 56 |
| 84 | F 28 | 0.0027 −0.0005 0.0198 | 1.15 | 5.966 | 56 |
| 85 | Ge 29 | 0.0200 0.0007 −0.0003 | 2.48 | 12.990 | 55 |
| 86 | Ge 29 | 0.0057 0.0192 −0.0006 | 3.75 | 19.810 | 58 |
| 87 | Ge 29 | 0.0027 −0.0005 0.0198 | 2.49 | 12.788 | 52 |
| 88 | Ge 30 | 0.0200 0.0007 −0.0003 | 2.10 | 10.725 | 55 |
| 89 | Ge 30 | 0.0057 0.0192 −0.0006 | 2.19 | 10.765 | 58 |
| 90 | Ge 30 | 0.0027 −0.0005 0.0198 | 2.65 | 13.227 | 58 |
| 91 | Ge 31 | 0.0200 0.0007 −0.0003 | 2.46 | 11.164 | 52 |
| 92 | Ge 31 | 0.0057 0.0192 −0.0006 | 1.79 | 8.646 | 58 |
| 93 | Ge 31 | 0.0027 −0.0005 0.0198 | 2.06 | 9.703 | 52 |
| 94 | Ge 32 | 0.0200 0.0007 −0.0003 | 2.48 | 11.284 | 52 |
| 95 | Ge 32 | 0.0057 0.0192 −0.0006 | 3.76 | 17.680 | 55 |
| 96 | Ge 32 | 0.0027 −0.0005 0.0198 | 2.14 | 8.971 | 52 |
| 97 | Np 33 | 0.0200 0.0007 −0.0003 | 3.92 | 20.397 | 52 |
| 98 | Np 33 | 0.0057 0.0192 −0.0006 | 4.12 | 20.218 | 55 |
| 99 | Np 33 | 0.0027 −0.0005 0.0198 | 4.09 | 20.899 | 52 |
| 100 | Np 34 | 0.0200 0.0007 −0.0003 | 4.58 | 22.042 | 54 |
| 101 | Np 34 | 0.0057 0.0192 −0.0006 | 4.55 | 22.274 | 53 |
| 102 | Np 34 | 0.0027 −0.0005 0.0198 | 5.01 | 24.640 | 58 |
| 103 | Np 35 | 0.0200 0.0007 −0.0003 | 4.26 | 21.428 | 53 |
| 104 | Np 35 | 0.0057 0.0192 −0.0006 | 4.06 | 20.618 | 53 |
| 105 | Np 35 | 0.0027 −0.0005 0.0198 | 4.59 | 23.529 | 54 |
| 106 | Np 36 | 0.0200 0.0007 −0.0003 | 3.57 | 17.472 | 58 |
| 107 | Np 36 | 0.0057 0.0192 −0.0006 | 4.22 | 21.486 | 56 |
| 108 | Np 36 | 0.0027 −0.0005 0.0198 | 6.52 | 33.337 | 52 |
| 109 | Np 37 | 0.0200 0.0007 −0.0003 | 3.69 | 18.678 | 52 |
| 110 | Np 37 | 0.0057 0.0192 −0.0006 | 3.17 | 17.405 | 58 |
| 111 | Np 37 | 0.0027 −0.0005 0.0198 | 5.21 | 26.006 | 54 |
| 112 | F 1 | −0.0200 −0.0007 0.0003 | 0.75 | 3.209 | 58 |
| 113 | F 1 | −0.0057 −0.0192 0.0006 | 1.59 | 7.990 | 56 |
| 114 | F 1 | −0.0027 0.0005 −0.0198 | 1.39 | 7.171 | 55 |
| 115 | F 2 | −0.0200 −0.0007 0.0003 | 1.57 | 7.269 | 58 |
| 116 | F 2 | −0.0057 −0.0192 0.0006 | 0.74 | 3.238 | 53 |
| 117 | F 2 | −0.0027 0.0005 −0.0198 | 1.26 | 5.779 | 56 |
| 118 | F 3 | −0.0200 −0.0007 0.0003 | 0.30 | 2.119 | 58 |
| 119 | F 3 | −0.0057 −0.0192 0.0006 | 1.78 | 9.324 | 56 |
| 120 | F 3 | −0.0027 0.0005 −0.0198 | 0.72 | 3.404 | 56 |
| 121 | F 4 | −0.0200 −0.0007 0.0003 | 1.15 | 5.065 | 55 |
| 122 | F 4 | −0.0057 −0.0192 0.0006 | 1.90 | 8.734 | 53 |
| 123 | F 4 | −0.0027 0.0005 −0.0198 | 1.34 | 7.180 | 53 |
| 124 | F 5 | −0.0200 −0.0007 0.0003 | 1.20 | 6.157 | 52 |
| 125 | F 5 | −0.0057 −0.0192 0.0006 | 0.90 | 4.244 | 54 |
| 126 | F 5 | −0.0027 0.0005 −0.0198 | 2.04 | 10.646 | 58 |
| 127 | F 6 | −0.0200 −0.0007 0.0003 | 0.49 | 2.334 | 58 |
| 128 | F 6 | −0.0057 −0.0192 0.0006 | 2.63 | 12.297 | 52 |
| 129 | F 6 | −0.0027 0.0005 −0.0198 | 0.83 | 4.080 | 52 |
| 130 | F 7 | −0.0200 −0.0007 0.0003 | 0.22 | 1.303 | 58 |
| 131 | F 7 | −0.0057 −0.0192 0.0006 | 0.60 | 2.315 | 54 |
| 132 | F 7 | −0.0027 0.0005 −0.0198 | 2.41 | 13.620 | 52 |
| 133 | F 8 | −0.0200 −0.0007 0.0003 | 0.41 | 2.224 | 58 |
| 134 | F 8 | −0.0057 −0.0192 0.0006 | 0.41 | 2.204 | 56 |
| 135 | F 8 | −0.0027 0.0005 −0.0198 | 3.25 | 14.990 | 58 |
| 136 | F 9 | −0.0200 −0.0007 0.0003 | 1.34 | 7.973 | 53 |
| 137 | F 9 | −0.0057 −0.0192 0.0006 | 1.59 | 8.562 | 53 |
| 138 | F 9 | −0.0027 0.0005 −0.0198 | 0.91 | 4.727 | 53 |
| 139 | F 10 | −0.0200 −0.0007 0.0003 | 0.80 | 3.666 | 56 |
| 140 | F 10 | −0.0057 −0.0192 0.0006 | 2.09 | 11.022 | 56 |
| 141 | F 10 | −0.0027 0.0005 −0.0198 | 0.74 | 4.092 | 52 |
| 142 | F 11 | −0.0200 −0.0007 0.0003 | 1.92 | 9.010 | 55 |
| 143 | F 11 | −0.0057 −0.0192 0.0006 | 0.76 | 3.673 | 58 |
| 144 | F 11 | −0.0027 0.0005 −0.0198 | 0.65 | 3.318 | 53 |
| 145 | F 12 | −0.0200 −0.0007 0.0003 | 1.21 | 6.315 | 53 |
| 146 | F 12 | −0.0057 −0.0192 0.0006 | 1.03 | 5.710 | 52 |
| 147 | F 12 | −0.0027 0.0005 −0.0198 | 1.28 | 6.374 | 56 |
| 148 | F 13 | −0.0200 −0.0007 0.0003 | 2.30 | 11.440 | 57 |
| 149 | F 13 | −0.0057 −0.0192 0.0006 | 1.20 | 6.811 | 56 |
| 150 | F 13 | −0.0027 0.0005 −0.0198 | 0.50 | 2.830 | 52 |
| 151 | F 14 | −0.0200 −0.0007 0.0003 | 1.25 | 5.410 | 56 |
| 152 | F 14 | −0.0057 −0.0192 0.0006 | 1.88 | 7.837 | 57 |
| 153 | F 14 | −0.0027 0.0005 −0.0198 | 0.80 | 3.764 | 57 |
| 154 | F 15 | −0.0200 −0.0007 0.0003 | 0.92 | 4.395 | 57 |
| 155 | F 15 | −0.0057 −0.0192 0.0006 | 0.96 | 5.277 | 58 |
| 156 | F 15 | −0.0027 0.0005 −0.0198 | 1.84 | 8.557 | 56 |
| 157 | F 16 | −0.0200 −0.0007 0.0003 | 1.28 | 6.978 | 52 |
| 158 | F 16 | −0.0057 −0.0192 0.0006 | 1.12 | 5.962 | 53 |
| 159 | F 16 | −0.0027 0.0005 −0.0198 | 0.69 | 3.429 | 53 |
| 160 | F 17 | −0.0200 −0.0007 0.0003 | 1.91 | 9.613 | 58 |
| 161 | F 17 | −0.0057 −0.0192 0.0006 | 0.75 | 4.048 | 53 |
| 162 | F 17 | −0.0027 0.0005 −0.0198 | 1.65 | 8.135 | 53 |
| 163 | F 18 | −0.0200 −0.0007 0.0003 | 2.02 | 10.168 | 58 |
| 164 | F 18 | −0.0057 −0.0192 0.0006 | 1.02 | 5.532 | 58 |
| 165 | F 18 | −0.0027 0.0005 −0.0198 | 1.14 | 5.466 | 53 |
| 166 | F 19 | −0.0200 −0.0007 0.0003 | 0.87 | 4.829 | 55 |
| 167 | F 19 | −0.0057 −0.0192 0.0006 | 0.93 | 5.386 | 56 |
| 168 | F 19 | −0.0027 0.0005 −0.0198 | 0.98 | 5.075 | 56 |
| 169 | F 20 | −0.0200 −0.0007 0.0003 | 0.69 | 3.232 | 58 |
| 170 | F 20 | −0.0057 −0.0192 0.0006 | 1.74 | 9.710 | 55 |
| 171 | F 20 | −0.0027 0.0005 −0.0198 | 1.03 | 4.388 | 58 |
| 172 | F 21 | −0.0200 −0.0007 0.0003 | 2.01 | 9.878 | 58 |
| 173 | F 21 | −0.0057 −0.0192 0.0006 | 0.73 | 3.734 | 58 |
| 174 | F 21 | −0.0027 0.0005 −0.0198 | 0.84 | 4.342 | 57 |
| 175 | F 22 | −0.0200 −0.0007 0.0003 | 0.86 | 4.547 | 54 |
| 176 | F 22 | −0.0057 −0.0192 0.0006 | 1.93 | 9.573 | 53 |
| 177 | F 22 | −0.0027 0.0005 −0.0198 | 1.94 | 9.454 | 52 |
| 178 | F 23 | −0.0200 −0.0007 0.0003 | 0.61 | 2.907 | 58 |
| 179 | F 23 | −0.0057 −0.0192 0.0006 | 0.76 | 3.804 | 57 |
| 180 | F 23 | −0.0027 0.0005 −0.0198 | 1.73 | 8.380 | 58 |
| 181 | F 24 | −0.0200 −0.0007 0.0003 | 0.55 | 2.611 | 58 |
| 182 | F 24 | −0.0057 −0.0192 0.0006 | 0.28 | 1.423 | 55 |
| 183 | F 24 | −0.0027 0.0005 −0.0198 | 2.63 | 13.750 | 56 |
| 184 | F 25 | −0.0200 −0.0007 0.0003 | 0.58 | 3.019 | 53 |
| 185 | F 25 | −0.0057 −0.0192 0.0006 | 1.37 | 7.336 | 58 |
| 186 | F 25 | −0.0027 0.0005 −0.0198 | 0.88 | 4.632 | 56 |
| 187 | F 26 | −0.0200 −0.0007 0.0003 | 1.94 | 8.931 | 53 |
| 188 | F 26 | −0.0057 −0.0192 0.0006 | 1.01 | 4.836 | 54 |
| 189 | F 26 | −0.0027 0.0005 −0.0198 | 0.95 | 4.131 | 56 |
| 190 | F 27 | −0.0200 −0.0007 0.0003 | 0.77 | 3.539 | 57 |
| 191 | F 27 | −0.0057 −0.0192 0.0006 | 0.74 | 4.332 | 56 |
| 192 | F 27 | −0.0027 0.0005 −0.0198 | 1.56 | 8.086 | 56 |
| 193 | F 28 | −0.0200 −0.0007 0.0003 | 1.65 | 8.928 | 56 |
| 194 | F 28 | −0.0057 −0.0192 0.0006 | 0.62 | 3.261 | 55 |
| 195 | F 28 | −0.0027 0.0005 −0.0198 | 1.23 | 5.971 | 56 |
| 196 | Ge 29 | −0.0200 −0.0007 0.0003 | 2.75 | 12.555 | 56 |
| 197 | Ge 29 | −0.0057 −0.0192 0.0006 | 3.79 | 17.361 | 58 |
| 198 | Ge 29 | −0.0027 0.0005 −0.0198 | 2.85 | 13.835 | 56 |
| 199 | Ge 30 | −0.0200 −0.0007 0.0003 | 2.18 | 10.547 | 53 |
| 200 | Ge 30 | −0.0057 −0.0192 0.0006 | 2.37 | 11.808 | 54 |
| 201 | Ge 30 | −0.0027 0.0005 −0.0198 | 2.54 | 12.480 | 53 |
| 202 | Ge 31 | −0.0200 −0.0007 0.0003 | 1.88 | 11.115 | 57 |
| 203 | Ge 31 | −0.0057 −0.0192 0.0006 | 1.75 | 9.055 | 52 |
| 204 | Ge 31 | −0.0027 0.0005 −0.0198 | 1.96 | 10.331 | 56 |
| 205 | Ge 32 | −0.0200 −0.0007 0.0003 | 2.21 | 11.786 | 52 |
| 206 | Ge 32 | −0.0057 −0.0192 0.0006 | 3.98 | 20.173 | 58 |
| 207 | Ge 32 | −0.0027 0.0005 −0.0198 | 1.64 | 9.115 | 56 |
| 208 | Np 33 | −0.0200 −0.0007 0.0003 | 4.25 | 20.389 | 53 |
| 209 | Np 33 | −0.0057 −0.0192 0.0006 | 3.99 | 20.347 | 55 |
| 210 | Np 33 | −0.0027 0.0005 −0.0198 | 4.17 | 20.411 | 52 |
| 211 | Np 34 | −0.0200 −0.0007 0.0003 | 4.25 | 22.103 | 52 |
| 212 | Np 34 | −0.0057 −0.0192 0.0006 | 4.33 | 22.140 | 53 |
| 213 | Np 34 | −0.0027 0.0005 −0.0198 | 4.86 | 24.757 | 54 |
| 214 | Np 35 | −0.0200 −0.0007 0.0003 | 4.36 | 21.715 | 57 |
| 215 | Np 35 | −0.0057 −0.0192 0.0006 | 4.20 | 20.604 | 52 |
| 216 | Np 35 | −0.0027 0.0005 −0.0198 | 4.80 | 23.416 | 56 |
| 217 | Np 36 | −0.0200 −0.0007 0.0003 | 3.40 | 17.389 | 52 |
| 218 | Np 36 | −0.0057 −0.0192 0.0006 | 4.28 | 21.039 | 59 |
| 219 | Np 36 | −0.0027 0.0005 −0.0198 | 6.79 | 33.269 | 56 |
| 220 | Np 37 | −0.0200 −0.0007 0.0003 | 3.92 | 19.035 | 56 |
| 221 | Np 37 | −0.0057 −0.0192 0.0006 | 3.84 | 17.530 | 59 |
| 222 | Np 37 | −0.0027 0.0005 −0.0198 | 5.04 | 25.167 | 56 |

## The run that the report quotes

```
DAV:  46    -0.672261915054E+03   -0.14956E-04   -0.22909E-05  8024   0.247E-02    0.969E-03
DAV:  47    -0.672261922875E+03   -0.78207E-05   -0.14751E-05  8928   0.193E-02    0.690E-03
DAV:  48    -0.672261929168E+03   -0.62936E-05   -0.76971E-06  7272   0.149E-02    0.564E-03
DAV:  49    -0.672261933529E+03   -0.43605E-05   -0.64671E-06  6992   0.144E-02    0.427E-03
DAV:  50    -0.672261938791E+03   -0.52622E-05   -0.99849E-06  8432   0.161E-02    0.449E-03
DAV:  51    -0.672261941212E+03   -0.24209E-05   -0.50351E-06  6872   0.983E-03    0.436E-03
DAV:  52    -0.672261942088E+03   -0.87612E-06   -0.24601E-06  5760   0.141E-02
   1 F= -.67226194E+03 E0= -.67226194E+03  d E =-.699751E-49  mag=    15.0000
```

```
  FREE ENERGIE OF THE ION-ELECTRON SYSTEM (eV)
  ---------------------------------------------------
  free  energy   TOTEN  =      -672.26194209 eV

  energy  without entropy=     -672.26194209  energy(sigma->0) =     -672.26194209
 POSITION                                       TOTAL-FORCE (eV/Angst)
 -----------------------------------------------------------------------------------
      9.29294      7.11569      5.54975         0.002002     -0.002306     -0.004688
      6.34988      8.17087      0.79893         0.003332      0.002867      0.012965
      8.87831      5.98378      7.97119        -0.012372     -0.005947      0.008534
      6.46671      1.63930      6.09424         0.008202      0.000344     -0.004635
      1.50020      0.48282      0.21462        -0.004183      0.000997      0.010304
      6.67202      7.27566      3.47647         0.004505      0.015099     -0.006842
      4.27400      4.43779      6.71841         0.010824     -0.053539      0.213304
      3.64423      3.53204      2.02639         0.064159     -0.070934      0.286867
      4.47397      1.75233      7.79939        -0.009602      0.011718      0.025005
      2.75691      6.27471      0.38633         0.004591      0.006179      0.020235
      2.75863      4.94485      4.54589         0.001088     -0.004953     -0.014750
      3.79070      1.57417      5.12128         0.000351     -0.009498     -0.014329
      5.13660      5.13732      0.07262         0.017624     -0.002140      0.019131
      5.53073      2.52675      0.11528         0.003985      0.021954      0.018798
      4.08185      6.28515      2.70076        -0.008416     -0.002151     -0.022206
      6.79537      7.47478      6.63322        -0.001222     -0.006157      0.000951
      8.87376      8.24123      0.79210         0.001648     -0.002809      0.008217
      9.21295      4.70482      1.06772        -0.003350      0.000490      0.037806
      2.17065      2.79038      7.75112        -0.017569     -0.009474      0.022022
      7.97318      2.36916      1.43168         0.002798     -0.007097      0.009035
      8.55038      0.63064      7.35940        -0.002410     -0.001310      0.001433
      9.46067      6.78060      2.85486         0.001318      0.004851     -0.008060
      7.73580      3.82172      6.70692         0.005151      0.001669      0.010180
      6.65041      4.65253      2.20625        -0.002165      0.000529     -0.001895
      4.35852      7.04368      5.18280         0.001202     -0.005982     -0.010547
      2.33948      0.90260      2.93970         0.005881      0.004644      0.002917
      7.56862      1.09441      3.75939         0.005931     -0.006586     -0.010357
      9.15183      2.24845      5.30055        -0.004448     -0.000858     -0.001441
      8.91984      5.77039      4.29086         0.002421      0.007733      0.024614
      7.34512      2.88269      4.98493        -0.005629      0.003530      0.010145
      4.64325      5.33773      4.25089         0.000373     -0.009541      0.073526
      4.31881      0.86513      2.96525        -0.002065     -0.021861      0.004665
      6.35487      0.12874      7.85058        -0.003266     -0.000050     -0.022059
      0.45374     -0.01366      2.09999        -0.014962      0.006542     -0.010567
      2.58534      0.78341      6.66136         0.016947      0.032249      0.019625
      3.15664      4.12000      0.10669        -0.086872      0.094150     -0.650838
      7.17583      4.15796      0.26866         0.014197      0.007647     -0.057062
 -----------------------------------------------------------------------------------
    total drift:                               -0.002980     -0.007938     -0.000469
```

## Frequencies at the wave vectors that the supercell holds, in THz

Further known sources of error: the phonons' missing dipole–dipole term.
